# Carrier masses: CsRbZn3AuH9, polymorph S148

The nominal charges in CsRbZn3AuH9 are Cs +1, Rb +1, Zn +2, Au +1 and H -1.

Band edges (VASP, r²SCAN without spin–orbit coupling; interpolated by BoltzTraP2)
| State | Share that it stands for at 300 K | k-points | Valence top (eV) | Conduction bottom (eV) | Gap (eV) | Fit's miss at held-out points (meV) |
| --- | --- | --- | --- | --- | --- | --- |
| S148 | 1.00 | 576 | 2.078 | 2.869 | 0.791 | 0.5 |

Effective masses at 300 K and a net doping of 10¹⁷ per cm³, in mₑ (BoltzTraP2; the conductivity mass is the harmonic mean of three perpendicular axes; k and [u v w], a lattice direction within 8°, refer to the cell that was run, which may be oblique and unlike the conventional one, and directions in round brackets are Cartesian in its frame; ± is the largest change with a tenth of the k-points left out)
| State | Carriers | Character on the relaxation's k-mesh, which misses this edge | Edge at k | Valleys there, with spin | Band's width (eV) | Conductivity mass | Lightest | Heaviest | Density-of-states mass |
| --- | --- | --- | --- | --- | --- | --- | --- | --- | --- |
| S148 | holes | Zn p 34%, Au p 24%, Zn s 11% | (0, 0.5, 0.5) | 2 | 1.53 | 0.255 ± 0.001 | 0.089 along [0 1 0] | over 30 along (0.96, −0.06, −0.29) | 1.4 |
| S148 | electrons | Au p 27%, Zn p 16%, H s 12%, Zn d 11% | (0.5, 0.5, 0.5) | 2 | 0.91 | 0.237 ± 0.001 | 0.081 along [0 1 0] | 30 along (0.95, −0.05, −0.31) | 1.6 |

The undoped crystal, with the gap for atoms at rest widened by 0.61 eV, as the dielectric-dependent hybrid of r²SCAN widens it
| State | T (K) | Gap (eV) | N_c (per cm³) | N_v (per cm³) | Carriers of each kind (per cm³) |
| --- | --- | --- | --- | --- | --- |
| S148 | 300 | 1.40 | 5.2×10¹⁹ | 4.2×10¹⁹ | 7.7×10⁷ |
| S148 | 600 | 1.40 | 1.3×10²⁰ | 1.1×10²⁰ | 1.5×10¹⁴ |
| S148 | 900 | 1.40 | 2.1×10²⁰ | 1.9×10²⁰ | 2.3×10¹⁶ |

The doped crystal at 300 K with one time between collisions (none for a conductivity mass over 3, and no Hall factor across an axis with such a mass)
| State | Carriers | Hall factor at 10¹⁷, for a field along the lightest, middle and heaviest axes |
| --- | --- | --- |
| S148 | holes | none, none, 1.02 |

No mobility from the Boltzmann equation
For holes and electrons: It would need the static permittivity and the elastic constants of this cell from DFT.

Wall time and hardware
VASP, r²SCAN, the density and the bands at 576 k-points, with their fit; 30 atoms; 3478 s on 60 CPUs (AMD EPYC)
BoltzTraP2, four fits of the bands with their transport sums; 30 atoms; 37 s on 4 CPUs (Intel Xeon @ 2.80GHz)
BoltzTraP2, one fit with the sums for the Hall factor; 30 atoms; 14 s on 16 CPUs (Intel Xeon @ 2.80GHz)
